# Phonons of Li6AlGaP4 in DFT: Li18ScAlCrGa2FeP12

Calculated with VASP (r²SCAN+rVV10) and phonopy.

## The displacements

| Run | Atom | Displacement (Å) | Energy above the undisplaced cell (meV) | Restoring force over displacement (eV/Å²) | Electronic steps |
| --- | --- | --- | --- | --- | --- |
| 1 | Li 1 | 0.0116 −0.0115 0.0115 | 1.61 | 2.419 | 12 |
| 2 | Li 1 | 0.0116 0.0115 0.0115 | 1.56 | 3.079 | 15 |
| 3 | Li 1 | −0.0117 −0.0115 0.0115 | 1.56 | 3.489 | 12 |
| 4 | Li 3 | 0.0116 −0.0115 0.0115 | 1.75 | 1.358 | 12 |
| 5 | Li 3 | 0.0116 0.0115 0.0115 | 1.61 | 2.779 | 12 |
| 6 | Li 3 | −0.0117 −0.0115 0.0115 | 1.54 | 1.961 | 12 |
| 7 | Li 5 | 0.0116 −0.0115 0.0115 | 1.75 | 4.806 | 12 |
| 8 | Li 5 | −0.0117 −0.0115 0.0115 | 1.75 | 4.942 | 12 |
| 9 | Li 7 | 0.0116 −0.0115 0.0115 | 1.67 | 4.905 | 12 |
| 10 | Li 7 | −0.0117 −0.0115 0.0115 | 1.64 | 4.613 | 13 |
| 11 | Al 25 | 0.0116 −0.0115 0.0115 | 2.99 | 10.413 | 12 |
| 12 | Al 25 | −0.0117 −0.0115 0.0115 | 2.89 | 9.801 | 12 |
| 13 | P 29 | 0.0116 −0.0115 0.0115 | 2.46 | 7.395 | 12 |
| 14 | P 29 | −0.0117 −0.0115 0.0115 | 3.49 | 10.968 | 11 |
| 15 | P 31 | 0.0116 −0.0115 0.0115 | 3.59 | 10.093 | 13 |
| 16 | P 31 | −0.0117 −0.0115 0.0115 | 2.05 | 7.234 | 12 |
| 17 | P 33 | 0.0116 −0.0115 0.0115 | 2.58 | 6.997 | 12 |
| 18 | P 33 | 0.0116 0.0115 0.0115 | 3.41 | 10.506 | 12 |
| 19 | P 33 | −0.0117 −0.0115 0.0115 | 2.15 | 7.064 | 11 |
| 20 | Ga 45 | 0.0116 −0.0115 0.0115 | 2.51 | 8.430 | 12 |
| 21 | Ga 45 | −0.0117 −0.0115 0.0115 | 2.55 | 8.940 | 12 |
| 22 | Li 1 | −0.0116 0.0115 −0.0115 | 1.20 | 3.424 | 12 |
| 23 | Li 1 | −0.0116 −0.0115 −0.0115 | 1.27 | 2.971 | 12 |
| 24 | Li 1 | 0.0117 0.0115 −0.0115 | 1.29 | 2.042 | 11 |
| 25 | Li 3 | −0.0116 0.0115 −0.0115 | 1.30 | 3.617 | 11 |
| 26 | Li 3 | −0.0116 −0.0115 −0.0115 | 1.63 | 2.830 | 12 |
| 27 | Li 3 | 0.0117 0.0115 −0.0115 | 1.73 | 4.036 | 12 |
| 28 | Li 5 | −0.0116 0.0115 −0.0115 | 1.67 | 2.499 | 11 |
| 29 | Li 5 | 0.0117 0.0115 −0.0115 | 1.60 | 2.114 | 11 |
| 30 | Li 7 | −0.0116 0.0115 −0.0115 | 1.61 | 1.960 | 11 |
| 31 | Li 7 | 0.0117 0.0115 −0.0115 | 1.64 | 2.653 | 13 |
| 32 | Al 25 | −0.0116 0.0115 −0.0115 | 2.95 | 9.882 | 13 |
| 33 | Al 25 | 0.0117 0.0115 −0.0115 | 3.02 | 10.381 | 12 |
| 34 | P 29 | −0.0116 0.0115 −0.0115 | 2.38 | 7.425 | 11 |
| 35 | P 29 | 0.0117 0.0115 −0.0115 | 2.68 | 10.577 | 16 |
| 36 | P 31 | −0.0116 0.0115 −0.0115 | 2.25 | 9.723 | 12 |
| 37 | P 31 | 0.0117 0.0115 −0.0115 | 2.72 | 7.239 | 12 |
| 38 | P 33 | −0.0116 0.0115 −0.0115 | 2.09 | 6.997 | 14 |
| 39 | P 33 | −0.0116 −0.0115 −0.0115 | 2.59 | 10.116 | 12 |
| 40 | P 33 | 0.0117 0.0115 −0.0115 | 2.55 | 7.058 | 12 |
| 41 | Ga 45 | −0.0116 0.0115 −0.0115 | 2.82 | 8.887 | 13 |
| 42 | Ga 45 | 0.0117 0.0115 −0.0115 | 2.74 | 8.327 | 12 |

## The run that the report quotes

```
DAV:   5    -0.348158530465E+03    0.16845E-02   -0.71654E-03  3792   0.775E-01    0.560E-01
DAV:   6    -0.348158165828E+03    0.36464E-03   -0.19665E-03  3904   0.316E-01    0.848E-02
DAV:   7    -0.348158211161E+03   -0.45334E-04   -0.55823E-04  3648   0.198E-01    0.740E-02
DAV:   8    -0.348158242361E+03   -0.31200E-04   -0.11735E-04  3800   0.784E-02    0.688E-02
DAV:   9    -0.348158182204E+03    0.60157E-04   -0.35911E-05  3432   0.645E-02    0.122E-01
DAV:  10    -0.348158287171E+03   -0.10497E-03   -0.13567E-05  3128   0.376E-02    0.278E-02
DAV:  11    -0.348158286398E+03    0.77256E-06   -0.60436E-06  2560   0.996E-03
   1 F= -.34815829E+03 E0= -.34815829E+03  d E =-.159309E-12
```

```
  FREE ENERGIE OF THE ION-ELECTRON SYSTEM (eV)
  ---------------------------------------------------
  free  energy   TOTEN  =      -348.15828640 eV

  energy  without entropy=     -348.15828640  energy(sigma->0) =     -348.15828640
 POSITION                                       TOTAL-FORCE (eV/Angst)
 -----------------------------------------------------------------------------------
     -3.04792     -7.17749      8.55923        -0.015827      0.007852     -0.007538
      2.81252     -1.41584      8.55945        -0.018465      0.007779     -0.007372
      8.69071     -1.42234     11.66656        -0.018736      0.019332     -0.000267
      2.83027     -7.18398     11.66634        -0.015763      0.017948     -0.005510
      5.82752     -1.33978     11.55116        -0.007442     -0.025164     -0.003050
      5.84398     -1.33978      5.77569        -0.000538     -0.018237     -0.003612
     -0.02469     -1.33838      8.66321         0.000466     -0.018702     -0.000211
     -0.00823     -1.33838      2.88774         0.000042     -0.018156     -0.000008
     -0.01646     -4.42187      5.77547        -0.000611      0.013394      0.006562
      5.84398      1.33978      5.77569        -0.001114      0.017607     -0.000321
      2.98079     -1.42234      5.66029         0.016860      0.021144      0.004654
      2.96433     -1.42234     11.43577         0.016273      0.017206      0.006764
     -3.04792     -4.34580      8.55923        -0.016861     -0.009021     -0.003967
      2.81252      1.41584      8.55945        -0.018599     -0.007194     -0.004827
      2.99854     -4.34580      8.76719         0.011354     -0.013776      0.007498
      8.85898      1.41584      8.76740         0.018994     -0.006643      0.005233
      2.84673     -4.33931      5.89087        -0.023203     -0.027712      0.004026
      2.83027     -4.33931     11.66634        -0.014293     -0.016925     -0.004328
      2.98079      1.42234      5.66029         0.016368     -0.020957      0.003177
     -2.87965     -4.33931      5.66008         0.013447     -0.017841      0.004157
      2.99854     -7.17749      8.76719         0.021190      0.001609      0.012597
      8.85898     -1.41584      8.76740         0.017472      0.007301      0.005401
      5.81929     -4.42326     14.43890        -0.000480      0.020457     -0.000859
      5.83575     -4.42326      8.66343         0.000233      0.018226      0.000010
     -0.02469     -7.26662      8.66321        -0.063540     -0.064796      0.056666
      5.83575     -1.50498      8.66343         0.001480     -0.001514      0.002424
     -0.02469     -4.25667      8.66321        -0.027418      0.010960      0.025062
      5.83575      1.50498      8.66343        -0.001040      0.001001     -0.001034
      1.35054     -5.77311      7.44513         0.165076      0.107674     -0.156003
      7.22267      0.00000      7.43386         0.022277     -0.001711     -0.024019
      4.46334     -5.76164     10.32426        -0.049090     -0.000534     -0.021099
     10.32378      0.00000     10.32447        -0.055388     -0.000625     -0.014394
      4.44930     -2.85808     13.01045        -0.035443     -0.017915     -0.011775
      4.46576     -2.85808      7.23497        -0.033648     -0.012912     -0.009754
     -1.39468     -2.90357      7.23476        -0.022934      0.007747     -0.011168
      4.46576      2.85808      7.23497        -0.027353      0.009746     -0.009493
     -4.51272     -5.76164      7.00216         0.047450     -0.002335      0.019569
      1.34772     -0.00000      7.00238         0.047334     -0.001574      0.019335
     -1.41161     -5.76165      9.89277        -0.039996      0.002507      0.039574
      4.44883     -0.00000      9.89299        -0.021750      0.000993      0.025355
      1.34530     -8.61972     10.09166         0.024216     -0.017792      0.019659
      7.20574     -2.85808     10.09188         0.027664     -0.004872      0.008510
      1.34530     -2.90357     10.09166         0.029197      0.007793      0.006045
      1.36176     -2.90357      4.31619         0.027241      0.001292      0.015266
     -0.01646     -1.55518      5.77547        -0.000518     -0.009863      0.001748
      5.84398      4.20646      5.77569         0.001296     -0.011688      0.001532
      5.82752     -4.20646     11.55116        -0.002991      0.014593      0.003039
      5.84398     -4.20646      5.77569         0.007107      0.014301     -0.003253
 -----------------------------------------------------------------------------------
    total drift:                                0.001012     -0.000628     -0.001116
```

## Frequencies at the wave vectors that the supercell holds, in THz

(0.500, 0.500, 0.500): 3.26 3.35 3.66 3.69 3.82 4.12 4.28 4.66 4.82 4.95 4.99 5.12 5.22 5.24 5.60 5.99 6.00 6.67 6.96 7.07 7.44 7.45 7.49 7.73 7.92 8.21 8.27 8.64 8.71 8.71 8.76 8.84 9.04 9.19 9.28 9.29 9.34 9.44 9.56 9.81 9.85 9.94 10.01 10.06 10.10 10.15 10.23 10.32 10.50 10.65 10.70 10.76 10.87 11.03 11.07 11.19 11.33 11.37 11.55 11.70 11.70 11.88 12.08 12.15 12.43 12.65 12.82 13.04 13.10 13.25 13.74 13.75

Further known sources of error: the PAW files or their frozen cores; the phonons' missing dipole–dipole term.
